# A comparison of methods: Cs6KTlZn6Au4Cl24 (part 1 of 2)

The nominal charges in Cs6KTlZn6Au4Cl24 are Cs +1, K +1, Tl +1, Zn +2, Au +1 and Cl -1.

VASP's OUTCAR for polymorph F1, relaxed in r2SCAN+D3(BJ)
  FREE ENERGIE OF THE ION-ELECTRON SYSTEM (eV)
  ---------------------------------------------------
  free  energy   TOTEN  =      -686.29941154 eV
  energy  without entropy=     -686.29941154  energy(sigma->0) =     -686.29941154
 Edisp (eV)   -4.10689
  in kB       0.00529    -0.00088    -0.01003    -0.00344     0.00561     0.02558
  external pressure =       -0.00 kB  Pullay stress =        0.00 kB
 VOLUME and BASIS-vectors are now :
 -----------------------------------------------------------------------------
  energy-cutoff  :      600.00
  volume of cell :     1276.45
      direct lattice vectors                 reciprocal lattice vectors
     9.549933545 -0.015106015 -0.000867994     0.104709632 -0.000601324 -0.024069813
     0.055612763  9.811561983 -0.003188157     0.000159837  0.101914764 -0.015083396
     3.142792084  2.011081120 13.621679833     0.000006710  0.000023815  0.073407321
  length of vectors
     9.549945532  9.811720108 14.123446847     0.107442191  0.103025014  0.073407325

VASP's OUTCAR for polymorph F1, relaxed in r2SCAN+D4
  FREE ENERGIE OF THE ION-ELECTRON SYSTEM (eV)
  ---------------------------------------------------
  free  energy   TOTEN  =      -685.09137676 eV
  energy  without entropy=     -685.09137676  energy(sigma->0) =     -685.09137676
  Edisp (eV):   -2.83138
  in kB      -0.48687    -0.48212    -0.49970     0.00154    -0.00635     0.01240
  external pressure =       -0.49 kB  Pullay stress =        0.00 kB
 VOLUME and BASIS-vectors are now :
 -----------------------------------------------------------------------------
  energy-cutoff  :      600.00
  volume of cell :     1302.08
      direct lattice vectors                 reciprocal lattice vectors
     9.610969998 -0.037906230  0.000647170     0.104047912 -0.000372941 -0.023940101
     0.032677244  9.884496476 -0.011960337     0.000399942  0.101149179 -0.014901800
     3.160251306  2.006409696 13.703754844    -0.000004565  0.000088298  0.072960825
  length of vectors
     9.611044772  9.884557726 14.205835597     0.106767202  0.102241772  0.072960879

VASP's OUTCAR for polymorph F2, relaxed in r2SCAN+D3(BJ)
  FREE ENERGIE OF THE ION-ELECTRON SYSTEM (eV)
  ---------------------------------------------------
  free  energy   TOTEN  =      -686.20740651 eV
  energy  without entropy=     -686.20740651  energy(sigma->0) =     -686.20740651
 Edisp (eV)   -4.09258
  in kB      -0.27266    -0.22339    -0.30462    -0.05920    -0.00600     0.02830
  external pressure =       -0.27 kB  Pullay stress =        0.00 kB
 VOLUME and BASIS-vectors are now :
 -----------------------------------------------------------------------------
  energy-cutoff  :      600.00
  volume of cell :     1279.93
      direct lattice vectors                 reciprocal lattice vectors
     9.624147637 -0.014312781  0.004598509     0.103915714 -0.000557791 -0.023520911
     0.052241478 10.133308560 -0.009504448     0.000154225  0.098668960 -0.015669010
     2.981631264  2.079413840 13.123576134    -0.000036300  0.000071654  0.076195636
  length of vectors
     9.624159378 10.133447680 13.617721449     0.106545859  0.099905482  0.076195679

VASP's OUTCAR for polymorph F2, relaxed in r2SCAN+D4
  FREE ENERGIE OF THE ION-ELECTRON SYSTEM (eV)
  ---------------------------------------------------
  free  energy   TOTEN  =      -685.02660029 eV
  energy  without entropy=     -685.02660029  energy(sigma->0) =     -685.02660029
  Edisp (eV):   -2.84665
  in kB      -0.77030    -0.86860    -0.85861    -0.03642    -0.00394     0.00584
  external pressure =       -0.83 kB  Pullay stress =        0.00 kB
 VOLUME and BASIS-vectors are now :
 -----------------------------------------------------------------------------
  energy-cutoff  :      600.00
  volume of cell :     1305.22
      direct lattice vectors                 reciprocal lattice vectors
     9.688167058 -0.047675929  0.013115541     0.103249345 -0.000225533 -0.023457304
     0.017604741 10.198045125 -0.020561341     0.000503321  0.098025968 -0.015460609
     3.005804532  2.068108250 13.210423574    -0.000101724  0.000152796  0.075697025
  length of vectors
     9.688293242 10.198081048 13.705007246     0.105880703  0.099238975  0.075697248

VASP's OUTCAR for polymorph F3, relaxed in r2SCAN+D3(BJ)
  FREE ENERGIE OF THE ION-ELECTRON SYSTEM (eV)
  ---------------------------------------------------
  free  energy   TOTEN  =      -686.17495466 eV
  energy  without entropy=     -686.17495466  energy(sigma->0) =     -686.17495466
 Edisp (eV)   -4.07166
  in kB      -0.28002    -0.24533    -0.25474    -0.01754     0.00445    -0.05829
  external pressure =       -0.26 kB  Pullay stress =        0.00 kB
 VOLUME and BASIS-vectors are now :
 -----------------------------------------------------------------------------
  energy-cutoff  :      600.00
  volume of cell :     1285.24
      direct lattice vectors                 reciprocal lattice vectors
     9.640245195 -0.005926814  0.001564184     0.103728552  0.001499271  0.025704250
    -0.145329651  9.884430573  0.009935992     0.000060236  0.101157978  0.012051551
    -3.318646779 -1.604676067 13.485873509    -0.000012076 -0.000074704  0.074139806
  length of vectors
     9.640247144  9.885503892 13.980600346     0.106876419  0.101873353  0.074139845

VASP's OUTCAR for polymorph F3, relaxed in r2SCAN+D4
  FREE ENERGIE OF THE ION-ELECTRON SYSTEM (eV)
  ---------------------------------------------------
  free  energy   TOTEN  =      -684.97422254 eV
  energy  without entropy=     -684.97422254  energy(sigma->0) =     -684.97422254
  Edisp (eV):   -2.82586
  in kB      -0.26397    -0.25405    -0.18966    -0.02347     0.04214    -0.07589
  external pressure =       -0.24 kB  Pullay stress =        0.00 kB
 VOLUME and BASIS-vectors are now :
 -----------------------------------------------------------------------------
  energy-cutoff  :      600.00
  volume of cell :     1301.93
      direct lattice vectors                 reciprocal lattice vectors
     9.673029614 -0.006872341  0.003971317     0.103370780  0.001472619  0.025558238
    -0.146770730  9.932783247  0.021308267     0.000066632  0.100652214  0.011880639
    -3.326420881 -1.596693819 13.545771450    -0.000030411 -0.000158763  0.073797594
  length of vectors
     9.673032871  9.933890412 14.039317334     0.106493710  0.101350985  0.073797771

VASP's OUTCAR for polymorph S8, relaxed in r2SCAN+D3(BJ)
  FREE ENERGIE OF THE ION-ELECTRON SYSTEM (eV)
  ---------------------------------------------------
  free  energy   TOTEN  =      -686.18331082 eV
  energy  without entropy=     -686.18331082  energy(sigma->0) =     -686.18331082
 Edisp (eV)   -4.08507
  in kB      -0.36022    -0.36483    -0.38261    -0.06042     0.01784     0.06893
  external pressure =       -0.37 kB  Pullay stress =        0.00 kB
 VOLUME and BASIS-vectors are now :
 -----------------------------------------------------------------------------
  energy-cutoff  :      600.00
  volume of cell :     1282.98
      direct lattice vectors                 reciprocal lattice vectors
     9.593566933 -0.016039808  0.007933465     0.104256880 -0.000650682 -0.025940446
     0.060552009  9.902615672 -0.005030299     0.000179838  0.100975555 -0.013318564
     3.371701460  1.775503380 13.506621606    -0.000061171  0.000037989  0.074048036
  length of vectors
     9.593583623  9.902802078 14.033873671     0.107437550  0.101850278  0.074048071

VASP's OUTCAR for polymorph S8, relaxed in r2SCAN+D4
  FREE ENERGIE OF THE ION-ELECTRON SYSTEM (eV)
  ---------------------------------------------------
  free  energy   TOTEN  =      -684.99435334 eV
  energy  without entropy=     -684.99435334  energy(sigma->0) =     -684.99435334
  Edisp (eV):   -2.82895
  in kB      -0.64813    -0.66742    -0.63431     0.00047     0.00715     0.01553
  external pressure =       -0.65 kB  Pullay stress =        0.00 kB
 VOLUME and BASIS-vectors are now :
 -----------------------------------------------------------------------------
  energy-cutoff  :      600.00
  volume of cell :     1311.72
      direct lattice vectors                 reciprocal lattice vectors
     9.669656887 -0.047170928  0.024036525     0.103478909 -0.000383644 -0.025945427
     0.029080702  9.979896781 -0.031585057     0.000520828  0.100158886 -0.012965463
     3.415248541  1.742147780 13.595375586    -0.000181740  0.000233369  0.073570172
  length of vectors
     9.669801816  9.979989132 14.125623484     0.106682693  0.100995925  0.073570767

VASP's OUTCAR for polymorph S15, relaxed in r2SCAN+D3(BJ)
  FREE ENERGIE OF THE ION-ELECTRON SYSTEM (eV)
  ---------------------------------------------------
  free  energy   TOTEN  =      -686.16097937 eV
  energy  without entropy=     -686.16097937  energy(sigma->0) =     -686.16097937
 Edisp (eV)   -4.17807
  in kB      -0.31242    -0.30541    -0.33953    -0.02020    -0.02613     0.00983
  external pressure =       -0.32 kB  Pullay stress =        0.00 kB
 VOLUME and BASIS-vectors are now :
 -----------------------------------------------------------------------------
  energy-cutoff  :      600.00
  volume of cell :     1255.69
      direct lattice vectors                 reciprocal lattice vectors
     9.556629316 -0.005191166 -0.002349419     0.104673462  0.044415637  0.040396583
    -4.724500153 11.138105525 -0.004363298     0.000055918  0.089816955  0.029001304
    -2.938556919 -3.809030244 11.802221692     0.000020858  0.000042047  0.084748573
  length of vectors
     9.556631014 12.098690649 12.745048648     0.120669658  0.094383072  0.084748586

VASP's OUTCAR for polymorph S15, relaxed in r2SCAN+D4
  FREE ENERGIE OF THE ION-ELECTRON SYSTEM (eV)
  ---------------------------------------------------
  free  energy   TOTEN  =      -684.94934756 eV
  energy  without entropy=     -684.94934756  energy(sigma->0) =     -684.94934756
  Edisp (eV):   -2.91172
  in kB      -0.50823    -0.51494    -0.41101     0.04906     0.01525     0.02846
  external pressure =       -0.48 kB  Pullay stress =        0.00 kB
 VOLUME and BASIS-vectors are now :
 -----------------------------------------------------------------------------
  energy-cutoff  :      600.00
  volume of cell :     1276.70
      direct lattice vectors                 reciprocal lattice vectors
     9.618368679 -0.004366888 -0.006519690     0.104015104  0.044183059  0.040289231
    -4.754021805 11.200726909 -0.009737338     0.000060167  0.089330607  0.028930038
    -2.963019438 -3.838698416 11.859353099     0.000057232  0.000097636  0.084367534
  length of vectors
     9.618371880 12.167871689 12.812468366     0.119977109  0.093898393  0.084367610

VASP's OUTCAR for polymorph S15, relaxed in r2SCAN+rVV10
  FREE ENERGIE OF THE ION-ELECTRON SYSTEM (eV)
  ---------------------------------------------------
  free  energy   TOTEN  =      -668.26357763 eV
  energy  without entropy=     -668.26357763  energy(sigma->0) =     -668.26357763
  in kB      -0.43548    -0.53780    -0.41775    -0.06314    -0.07234    -0.04014
  external pressure =       -0.46 kB  Pullay stress =        0.00 kB
 VOLUME and BASIS-vectors are now :
 -----------------------------------------------------------------------------
  energy-cutoff  :      600.00
  volume of cell :     1239.00
      direct lattice vectors                 reciprocal lattice vectors
     9.507605545  0.010451225 -0.003014976     0.105142670  0.044674577  0.040442791
    -4.706431649 11.082425849 -0.006327535    -0.000089966  0.090211307  0.029007074
    -2.914767754 -3.783307782 11.756956574     0.000026915  0.000060008  0.085082008
  length of vectors
     9.507611767 12.040377968 12.689969138     0.121187533  0.094760215  0.085082034

VASP's OUTCAR for polymorph S7, relaxed in r2SCAN+D3(BJ)
  FREE ENERGIE OF THE ION-ELECTRON SYSTEM (eV)
  ---------------------------------------------------
  free  energy   TOTEN  =      -686.19196641 eV
  energy  without entropy=     -686.19196641  energy(sigma->0) =     -686.19196641
 Edisp (eV)   -4.09307
  in kB      -0.03237    -0.07733    -0.05387     0.00158     0.04926     0.00080
  external pressure =       -0.05 kB  Pullay stress =        0.00 kB
 VOLUME and BASIS-vectors are now :
 -----------------------------------------------------------------------------
  energy-cutoff  :      600.00
  volume of cell :     1282.38
      direct lattice vectors                 reciprocal lattice vectors
     9.583802230 -0.011575780  0.003646611     0.104349794 -0.001635583 -0.023781001
     0.152302842  9.707788703  0.000625562     0.000129311  0.103008870 -0.012857035
     3.168347026  1.716530700 13.784484148    -0.000027611 -0.000004242  0.072552208
  length of vectors
     9.583809915  9.708983369 14.247698191     0.107037800  0.103808224  0.072552214

VASP's OUTCAR for polymorph S7, relaxed in r2SCAN+D4
  FREE ENERGIE OF THE ION-ELECTRON SYSTEM (eV)
  ---------------------------------------------------
  free  energy   TOTEN  =      -685.00600858 eV
  energy  without entropy=     -685.00600858  energy(sigma->0) =     -685.00600858
  Edisp (eV):   -2.84620
  in kB      -0.19360    -0.24237    -0.14021     0.01414    -0.03191    -0.02745
  external pressure =       -0.19 kB  Pullay stress =        0.00 kB
 VOLUME and BASIS-vectors are now :
 -----------------------------------------------------------------------------
  energy-cutoff  :      600.00
  volume of cell :     1307.21
      direct lattice vectors                 reciprocal lattice vectors
     9.643081626 -0.040122672  0.003458548     0.103704142 -0.001355286 -0.023675077
     0.124436737  9.790821965 -0.015406799     0.000429392  0.102111135 -0.012632103
     3.182539394  1.699154852 13.843236126    -0.000025431  0.000113983  0.072229300
  length of vectors
     9.643165717  9.791624820 14.305623742     0.106380896  0.102890419  0.072229395

VASP's OUTCAR for polymorph S7, relaxed in r2SCAN+rVV10
  FREE ENERGIE OF THE ION-ELECTRON SYSTEM (eV)
  ---------------------------------------------------
  free  energy   TOTEN  =      -668.26074318 eV
  energy  without entropy=     -668.26074318  energy(sigma->0) =     -668.26074318
  in kB      -0.21584    -0.38546    -0.21330     0.01742     0.06780    -0.12052
  external pressure =       -0.27 kB  Pullay stress =        0.00 kB
 VOLUME and BASIS-vectors are now :
 -----------------------------------------------------------------------------
  energy-cutoff  :      600.00
  volume of cell :     1259.72
      direct lattice vectors                 reciprocal lattice vectors
     9.537202483  0.009878259  0.014022428     0.104889076 -0.001538476 -0.023758956
     0.153148373  9.648731875  0.051317583    -0.000089199  0.103707877 -0.012390190
     3.127961515  1.639801540 13.702883241    -0.000107001 -0.000386814  0.073048057
  length of vectors
     9.537217907  9.650083663 14.150692614     0.107557302  0.104445433  0.073049159

VASP's OUTCAR for polymorph S18, relaxed in r2SCAN+D3(BJ)
  FREE ENERGIE OF THE ION-ELECTRON SYSTEM (eV)
  ---------------------------------------------------
  free  energy   TOTEN  =      -686.12066829 eV
  energy  without entropy=     -686.12066829  energy(sigma->0) =     -686.12066829
 Edisp (eV)   -4.07839
  in kB      -0.27533    -0.19264    -0.30968    -0.02711     0.00707     0.03262
  external pressure =       -0.26 kB  Pullay stress =        0.00 kB
 VOLUME and BASIS-vectors are now :
 -----------------------------------------------------------------------------
  energy-cutoff  :      600.00
  volume of cell :     1285.26
      direct lattice vectors                 reciprocal lattice vectors
     9.566557461 -0.013726668  0.006084228     0.104543381 -0.002693401 -0.025842397
     0.258225690 10.073316775 -0.005250685     0.000151328  0.099260993 -0.013997486
     3.345339375  1.875757330 13.337807945    -0.000047629  0.000040305  0.074981117
  length of vectors
     9.566569243 10.076627359 13.878288146     0.107723732  0.100243191  0.074981143

VASP's OUTCAR for polymorph S18, relaxed in r2SCAN+D4
  FREE ENERGIE OF THE ION-ELECTRON SYSTEM (eV)
  ---------------------------------------------------
  free  energy   TOTEN  =      -684.91918983 eV
  energy  without entropy=     -684.91918983  energy(sigma->0) =     -684.91918983
  Edisp (eV):   -2.82974
  in kB      -0.29245    -0.10657    -0.34141    -0.07009    -0.01642     0.03752
  external pressure =       -0.25 kB  Pullay stress =        0.00 kB
 VOLUME and BASIS-vectors are now :
 -----------------------------------------------------------------------------
  energy-cutoff  :      600.00
  volume of cell :     1302.64
      direct lattice vectors                 reciprocal lattice vectors
     9.604976109 -0.023299357  0.005838161     0.104122047 -0.002596434 -0.025739256
     0.249267460 10.128225166 -0.013327017     0.000247872  0.098709639 -0.013863536
     3.356524077  1.872049903 13.389178749    -0.000045154  0.000099383  0.074684604
  length of vectors
     9.605006143 10.131300849 13.929857584     0.107287704  0.099678744  0.074684684

VASP's OUTCAR for polymorph S25, relaxed in r2SCAN+D3(BJ)
  FREE ENERGIE OF THE ION-ELECTRON SYSTEM (eV)
  ---------------------------------------------------
  free  energy   TOTEN  =      -686.17691973 eV
  energy  without entropy=     -686.17691973  energy(sigma->0) =     -686.17691973
 Edisp (eV)   -4.13117
  in kB      -0.32429    -0.38396    -0.33473    -0.01687     0.00275     0.01428
  external pressure =       -0.35 kB  Pullay stress =        0.00 kB
 VOLUME and BASIS-vectors are now :
 -----------------------------------------------------------------------------
  energy-cutoff  :      600.00
  volume of cell :     1266.97
      direct lattice vectors                 reciprocal lattice vectors
    10.249615898 -0.003289819  0.002996370     0.097555706  0.025865092  0.058928710
    -3.173543144 11.971902187 -0.000969110     0.000014593  0.083536167  0.041799928
    -4.867085880 -5.165383628 10.324595987    -0.000028311  0.000000335  0.096842912
  length of vectors
    10.249616864 12.385387318 12.528646985     0.116870491  0.093410521  0.096842916

VASP's OUTCAR for polymorph S25, relaxed in r2SCAN+D4
  FREE ENERGIE OF THE ION-ELECTRON SYSTEM (eV)
  ---------------------------------------------------
  free  energy   TOTEN  =      -684.97045682 eV
  energy  without entropy=     -684.97045682  energy(sigma->0) =     -684.97045682
  Edisp (eV):   -2.87306
  in kB      -0.77055    -0.76573    -0.77800     0.01242    -0.00921     0.02287
  external pressure =       -0.77 kB  Pullay stress =        0.00 kB
 VOLUME and BASIS-vectors are now :
 -----------------------------------------------------------------------------
  energy-cutoff  :      600.00
  volume of cell :     1288.17
      direct lattice vectors                 reciprocal lattice vectors
    10.311507124  0.001195027  0.005463091     0.096944996  0.025694123  0.058625823
    -3.189476661 12.023617500  0.004562700    -0.000031628  0.083145504  0.041509044
    -4.905283838 -5.186122795 10.384427365    -0.000050987 -0.000050050  0.096248959
  length of vectors
    10.311508641 12.439459795 12.601349565     0.116170165  0.092931031  0.096248986

VASP's OUTCAR for polymorph S25, relaxed in r2SCAN+rVV10
  FREE ENERGIE OF THE ION-ELECTRON SYSTEM (eV)
  ---------------------------------------------------
  free  energy   TOTEN  =      -668.26447296 eV
  energy  without entropy=     -668.26447296  energy(sigma->0) =     -668.26447296
  in kB      -0.47741    -0.54405    -0.39139    -0.02310    -0.03360    -0.01055
  external pressure =       -0.47 kB  Pullay stress =        0.00 kB
 VOLUME and BASIS-vectors are now :
 -----------------------------------------------------------------------------
  energy-cutoff  :      600.00
  volume of cell :     1247.94
      direct lattice vectors                 reciprocal lattice vectors
    10.175672486  0.011471884 -0.003043883     0.098262062  0.025987326  0.059359390
    -3.162305443 11.937469694  0.008621034    -0.000081792  0.083717783  0.042088453
    -4.836618663 -5.167177839 10.268590338     0.000029196 -0.000062582  0.097366611
  length of vectors
    10.175679408 12.349228022 12.471429526     0.117704337  0.093702251  0.097366635

VASP's OUTCAR for polymorph S17, relaxed in r2SCAN+D3(BJ)
  FREE ENERGIE OF THE ION-ELECTRON SYSTEM (eV)
  ---------------------------------------------------
  free  energy   TOTEN  =      -686.15603696 eV
  energy  without entropy=     -686.15603696  energy(sigma->0) =     -686.15603696
 Edisp (eV)   -4.16792
  in kB      -0.37601    -0.35549    -0.41295    -0.00398     0.02264     0.01289
  external pressure =       -0.38 kB  Pullay stress =        0.00 kB
 VOLUME and BASIS-vectors are now :
 -----------------------------------------------------------------------------
  energy-cutoff  :      600.00
  volume of cell :     1257.18
      direct lattice vectors                 reciprocal lattice vectors
     9.506290222 -0.002167479  0.000994596     0.105198915  0.040660128  0.036910582
    -4.307472312 11.152269366 -0.008433614     0.000017551  0.089695592  0.027722794
    -2.745064886 -3.665644809 11.861732128    -0.000008808  0.000060364  0.084321335
  length of vectors
     9.506290521 11.955229017 12.715070671     0.118669494  0.093882122  0.084321357

VASP's OUTCAR for polymorph S17, relaxed in r2SCAN+D4
  FREE ENERGIE OF THE ION-ELECTRON SYSTEM (eV)
  ---------------------------------------------------
  free  energy   TOTEN  =      -684.94425532 eV
  energy  without entropy=     -684.94425532  energy(sigma->0) =     -684.94425532
  Edisp (eV):   -2.91803
  in kB       0.18185     0.23149     0.16005    -0.00804     0.01701     0.01018
  external pressure =        0.19 kB  Pullay stress =        0.00 kB
 VOLUME and BASIS-vectors are now :
 -----------------------------------------------------------------------------
  energy-cutoff  :      600.00
  volume of cell :     1270.40
      direct lattice vectors                 reciprocal lattice vectors
     9.536485223 -0.006590330  0.002113411     0.104880329  0.040587189  0.036799799
    -4.326321804 11.195864526 -0.018006009     0.000055633  0.089384735  0.027696389
    -2.750698402 -3.687666168 11.906754086    -0.000018532  0.000127968  0.084021298
  length of vectors
     9.536487735 12.002698324 12.764639295     0.118327632  0.093577369  0.084021397

VASP's OUTCAR for polymorph S17, relaxed in r2SCAN+rVV10
  FREE ENERGIE OF THE ION-ELECTRON SYSTEM (eV)
  ---------------------------------------------------
  free  energy   TOTEN  =      -668.25368768 eV
  energy  without entropy=     -668.25368768  energy(sigma->0) =     -668.25368768
  in kB      -0.20751    -0.23538    -0.18585    -0.02885    -0.02543    -0.04223
  external pressure =       -0.21 kB  Pullay stress =        0.00 kB
 VOLUME and BASIS-vectors are now :
 -----------------------------------------------------------------------------
  energy-cutoff  :      600.00
  volume of cell :     1238.65
      direct lattice vectors                 reciprocal lattice vectors
     9.469598844  0.028594528  0.007974125     0.105445653  0.041085603  0.037263837
    -4.321806584 11.068393868  0.025871824    -0.000295870  0.090166303  0.028028850
    -2.735393852 -3.674523125 11.791737704    -0.000070658 -0.000225615  0.084718446
  length of vectors
     9.469645374 11.882256701 12.650279751     0.119144475  0.094422805  0.084718776

VASP's OUTCAR for polymorph S129, relaxed in r2SCAN+D3(BJ)
  FREE ENERGIE OF THE ION-ELECTRON SYSTEM (eV)
  ---------------------------------------------------
  free  energy   TOTEN  =      -685.99024168 eV
  energy  without entropy=     -685.99024168  energy(sigma->0) =     -685.99024168
 Edisp (eV)   -4.07597
  in kB      -0.33419    -0.31399    -0.30233    -0.01987     0.02254     0.00597
  external pressure =       -0.32 kB  Pullay stress =        0.00 kB
 VOLUME and BASIS-vectors are now :
 -----------------------------------------------------------------------------
  energy-cutoff  :      600.00
  volume of cell :     1283.63
      direct lattice vectors                 reciprocal lattice vectors
    10.244871806 -0.008083525 -0.007534990     0.097652596  0.016184328  0.040809125
    -2.037043522 12.261774803  0.011614974     0.000103386  0.081521128  0.053111580
    -3.167009874 -6.652107387 10.216504924     0.000071904 -0.000080744  0.097850548
  length of vectors
    10.244877766 12.429835177 12.595930180     0.107067019  0.097296171  0.097850608

VASP's OUTCAR for polymorph S129, relaxed in r2SCAN+D4
  FREE ENERGIE OF THE ION-ELECTRON SYSTEM (eV)
  ---------------------------------------------------
  free  energy   TOTEN  =      -684.78862642 eV
  energy  without entropy=     -684.78862642  energy(sigma->0) =     -684.78862642
  Edisp (eV):   -2.81071
  in kB      -0.63560    -0.78067    -0.84575     0.01896     0.04203     0.05126
  external pressure =       -0.75 kB  Pullay stress =        0.00 kB
 VOLUME and BASIS-vectors are now :
 -----------------------------------------------------------------------------
  energy-cutoff  :      600.00
  volume of cell :     1312.54
      direct lattice vectors                 reciprocal lattice vectors
    10.313408131 -0.015746220 -0.006101003     0.097009597  0.016040772  0.040482210
    -2.059765850 12.369835389  0.034468030     0.000154354  0.080720975  0.052592537
    -3.181773462 -6.688341157 10.274852052     0.000057085 -0.000261262  0.097172613
  length of vectors
    10.313421956 12.540201392 12.666103366     0.106334273  0.096342486  0.097172981

VASP's OUTCAR for polymorph S129, relaxed in r2SCAN+rVV10
  FREE ENERGIE OF THE ION-ELECTRON SYSTEM (eV)
  ---------------------------------------------------
  free  energy   TOTEN  =      -668.05692650 eV
  energy  without entropy=     -668.05692650  energy(sigma->0) =     -668.05692650
  in kB      -0.28685    -0.25595    -0.19827     0.06616    -0.00483     0.01273
  external pressure =       -0.25 kB  Pullay stress =        0.00 kB
 VOLUME and BASIS-vectors are now :
 -----------------------------------------------------------------------------
  energy-cutoff  :      600.00
  volume of cell :     1265.83
      direct lattice vectors                 reciprocal lattice vectors
    10.202110098  0.000615319  0.033200900     0.097883796  0.016300057  0.041225001
    -2.019588660 12.194907408 -0.026505374    -0.000178348  0.082087714  0.053282142
    -3.184283901 -6.611205649 10.174719487    -0.000319867  0.000160652  0.098287089
  length of vectors
    10.202164139 12.361035862 12.544824460     0.107454316  0.097864249  0.098287740
